# An interface by DFT for S1: Y2Ta2Po

Its self-consistent runs, the preliminary ones and those for corrections included. Energies and band edges depend on the program, functional, cutoff and k-points. More runs aren't shown, and the results use them
| Program | Functional | Cutoff (eV) | Cell | Å³/atom | k-points | Energy (eV) | Pressure (GPa) | Largest force (eV/Å) |
| --- | --- | --- | --- | --- | --- | --- | --- | --- |
| Our DFT code | r2scan | 500 | Y4Ta4Po2 | 26.378 | 12 | −89029.97847 | 1.229 | 0.1117 |
| Our DFT code | r2scan | 500 | Y4Ta4Po2 | 26.707 | 40 | −89030.01022 | 0.003 | 0.0027 |
| Our DFT code | r2scan | 500 | Y4Ta4Po2 | 26.707 | 68 | −89030.01896 | −0.023 | 0.0390 |
| Our DFT code | r2scan | 500 | Al1 | 16.241 | 29 | −540.40085 | −1.477 | 0.0000 |
| Our DFT code | r2scan | 500 | Al1 | 15.900 | 172 | −540.41241 | −0.013 | 0.0000 |
| Our DFT code | r2scan | 500 | Al1 | 15.911 | 364 | −540.41004 | −0.000 | 0.0000 |
| Our DFT code | r2scan | 500 | Po2Y4Ta4 | 62.384 | 20 | −89028.65878 | −0.728 | 0.0141 |
| Our DFT code | r2scan | 500 | Po2Y4Ta4 | 62.384 | 35 | −89028.66241 | −0.734 | 0.0186 |
| Our DFT code | r2scan | 500 | Y4Ta4Po2 | 26.707 | 230 | −89030.01940 | −0.012 | 0.0177 |
| Our DFT code | r2scan | 500 | Al6 | 31.751 | 28 | −3241.40168 | −0.643 | 0.0028 |
| Our DFT code | r2scan | 500 | Al6 | 31.751 | 66 | −3241.39615 | −0.659 | 0.1740 |
| Our DFT code | r2scan | 500 | Al1 | 15.911 | 3471 | −540.41073 | 0.032 | 0.0000 |
| Our DFT code | r2scan | 500 | Al6 | 33.812 | 49 | −3241.20540 | −2.260 | 0.0068 |
| Our DFT code | r2scan | 500 | Po4Y8Ta8 | 93.137 | 18 | −178057.32234 | −0.490 | 0.0204 |
| Our DFT code | r2scan | 500 | Al36 | 51.743 | 18 | −19447.19040 | −1.471 | 0.0479 |
